# A search under pressure: MnSnOF6

DFT here is VASP in r²SCAN+rVV10.

P1 at 15 GPa, as DFT relaxed it:
P-1; a 4.921, b 5.834, c 6.702, α 97.1, β 108.7, γ 102.2
Mn 2i 0.781 0.791 0.117
Sn 2i 0.417 0.749 0.605
O 2i 0.050 0.608 0.043
F 2i 0.797 0.930 0.837
F 2i 0.274 0.881 0.831
F 2i 0.446 0.536 0.826
F 2i 0.459 0.143 0.631
F 2i 0.960 0.204 0.585
F 2i 0.765 0.567 0.599
Mn has 7 O/F at 1.99–2.26 Å; Sn has 8 F at 1.98–2.24 Å; O–O contacts of 1.24 Å.

VASP's OSZICAR for P1 at 15 GPa, and the stress from its OUTCAR, to which the script adds a correction for the finite basis (the Pulay stress):
       N       E                     dE             d eps       ncg     rms          rms(c)
DAV:   1     0.329730618023E+04    0.32973E+04   -0.76710E+04 32300   0.891E+03
DAV:   2     0.721272449484E+03   -0.25760E+04   -0.23522E+04 33100   0.226E+03
DAV:   3    -0.949263293289E+02   -0.81620E+03   -0.77364E+03 33440   0.813E+02
DAV:   4    -0.222178218892E+03   -0.12725E+03   -0.12342E+03 32020   0.324E+02
DAV:   5    -0.241317109136E+03   -0.19139E+02   -0.18857E+02 32340   0.128E+02
DAV:   6    -0.243186483617E+03   -0.18694E+01   -0.18404E+01 29910   0.368E+01    0.532E+01
DAV:   7    -0.169221227010E+03    0.73965E+02   -0.17387E+02 31890   0.123E+02    0.364E+01
DAV:   8    -0.168460056659E+03    0.76117E+00   -0.12616E+01 33600   0.670E+01    0.263E+01
DAV:   9    -0.168141249011E+03    0.31881E+00   -0.78774E+00 33590   0.446E+01    0.228E+01
DAV:  10    -0.169016467138E+03   -0.87522E+00   -0.56924E+00 32760   0.630E+01    0.119E+01
DAV:  11    -0.169093449669E+03   -0.76983E-01   -0.14564E+00 32280   0.177E+01    0.974E+00
DAV:  12    -0.169058656482E+03    0.34793E-01   -0.12216E+00 30800   0.249E+01    0.242E+00
DAV:  13    -0.169062849259E+03   -0.41928E-02   -0.35701E-01 32500   0.143E+01    0.272E+00
DAV:  14    -0.169066622740E+03   -0.37735E-02   -0.66310E-02 32690   0.356E+00    0.110E+00
DAV:  15    -0.169068307764E+03   -0.16850E-02   -0.94839E-03 33070   0.209E+00    0.428E-01
DAV:  16    -0.169068583907E+03   -0.27614E-03   -0.14601E-03 30530   0.656E-01    0.306E-01
DAV:  17    -0.169068267988E+03    0.31592E-03   -0.67780E-04 30220   0.552E-01    0.129E-01
DAV:  18    -0.169068245699E+03    0.22289E-04   -0.54946E-04 27340   0.518E-01    0.473E-02
DAV:  19    -0.169068280988E+03   -0.35289E-04   -0.12809E-04 27980   0.102E-01    0.242E-02
DAV:  20    -0.169068289499E+03   -0.85106E-05   -0.14213E-05 18500   0.101E-01    0.183E-02
DAV:  21    -0.169068300567E+03   -0.11068E-04   -0.47518E-06 13310   0.466E-02    0.526E-03
DAV:  22    -0.169068300506E+03    0.61027E-07   -0.24717E-06 13430   0.378E-02
   1 F= -.16906830E+03 E0= -.16906830E+03  d E =-.207981E-46  mag=     8.0000
  in kB     140.77275   140.97786   140.89641    -0.01217     0.00517    -0.01685
  external pressure =      140.88 kB  Pullay stress =        0.00 kB

P2 at 15 GPa, as DFT relaxed it:
P-1; a 5.772, b 6.687, c 9.878, α 106.1, β 102.0, γ 98.4
Mn 2i 0.087 0.266 0.392
Mn 2i 0.377 0.216 0.097
Sn 2i 0.481 0.103 0.706
Sn 2i 0.068 0.405 0.797
O 2i 0.427 0.474 0.440
O 2i 0.085 0.014 0.971
F 2i 0.465 0.066 0.896
F 2i 0.278 0.808 0.622
F 2i 0.711 0.909 0.741
F 2i 0.078 0.445 0.602
F 2i 0.273 0.698 0.858
F 2i 0.856 0.622 0.792
F 2i 0.105 0.100 0.717
F 2i 0.287 0.396 0.976
F 2i 0.257 0.765 0.363
F 2i 0.441 0.402 0.768
F 2i 0.304 0.125 0.515
F 2i 0.163 0.707 0.106
Mn has 6 or 8 O/F at 1.93–2.37 Å; Sn has 7 or 8 F at 1.97–2.23 Å; O–O contacts of 1.22–1.25 Å.

VASP's OSZICAR for P2 at 15 GPa, and the stress from its OUTCAR, to which the script adds a correction for the finite basis (the Pulay stress):
       N       E                     dE             d eps       ncg     rms          rms(c)
DAV:   1     0.102733079587E+05    0.10273E+05   -0.10655E+05 38320   0.917E+03
DAV:   2     0.423729697526E+04   -0.60360E+04   -0.51528E+04 25908   0.225E+03
DAV:   3     0.872050092364E+03   -0.33652E+04   -0.31223E+04 30616   0.963E+02
DAV:   4    -0.155667286613E+03   -0.10277E+04   -0.93291E+03 38584   0.662E+02
DAV:   5    -0.398178655698E+03   -0.24251E+03   -0.22323E+03 39184   0.468E+02
DAV:   6    -0.466542674791E+03   -0.68364E+02   -0.63665E+02 40728   0.271E+02    0.715E+01
DAV:   7    -0.330279611916E+03    0.13626E+03   -0.22929E+02 37168   0.202E+02    0.470E+01
DAV:   8    -0.336777347334E+03   -0.64977E+01   -0.90267E+01 40432   0.948E+01    0.379E+01
DAV:   9    -0.337425092954E+03   -0.64775E+00   -0.47123E+01 40224   0.524E+01    0.326E+01
DAV:  10    -0.336414877894E+03    0.10102E+01   -0.14805E+01 38912   0.800E+01    0.190E+01
DAV:  11    -0.336878748772E+03   -0.46387E+00   -0.10780E+01 36544   0.314E+01    0.164E+01
DAV:  12    -0.337170884037E+03   -0.29214E+00   -0.19457E+00 40512   0.135E+01    0.113E+01
DAV:  13    -0.337702224475E+03   -0.53134E+00   -0.70360E-01 39792   0.102E+01    0.807E+00
DAV:  14    -0.338014598023E+03   -0.31237E+00   -0.11335E+00 39300   0.159E+01    0.457E+00
DAV:  15    -0.338016568443E+03   -0.19704E-02   -0.39853E-01 39468   0.563E+00    0.292E+00
DAV:  16    -0.338022401189E+03   -0.58327E-02   -0.24600E-01 38564   0.894E+00    0.183E+00
DAV:  17    -0.338018816526E+03    0.35847E-02   -0.78046E-02 40244   0.411E+00    0.894E-01
DAV:  18    -0.338015013196E+03    0.38033E-02   -0.19407E-02 39512   0.149E+00    0.733E-01
DAV:  19    -0.338011227279E+03    0.37859E-02   -0.12681E-02 39168   0.184E+00    0.482E-01
DAV:  20    -0.338009224169E+03    0.20031E-02   -0.44121E-03 40320   0.720E-01    0.306E-01
DAV:  21    -0.338006872914E+03    0.23513E-02   -0.16210E-03 35720   0.669E-01    0.221E-01
DAV:  22    -0.338004707078E+03    0.21658E-02   -0.21321E-03 35868   0.119E+00    0.926E-02
DAV:  23    -0.338004490442E+03    0.21664E-03   -0.22574E-03 39808   0.591E-01    0.573E-02
DAV:  24    -0.338004444440E+03    0.46002E-04   -0.34940E-04 32396   0.235E-01    0.627E-02
DAV:  25    -0.338004436908E+03    0.75313E-05   -0.86878E-05 21936   0.115E-01
   1 F= -.33800444E+03 E0= -.33800444E+03  d E =-.164276E-42  mag=    16.0014
  in kB     142.97554   143.09496   143.14616     0.06369     0.00086     0.07046
  external pressure =      143.07 kB  Pullay stress =        0.00 kB

P4 at 15 GPa, as DFT relaxed it:
P-1; a 6.758, b 7.355, c 7.840, α 79.1, β 74.8, γ 73.1
Mn 2i 0.599 0.143 0.799
Mn 2i 0.864 0.437 0.366
Sn 2i 0.466 0.350 0.198
Sn 2i 0.169 0.058 0.605
O 2i 0.897 0.841 0.986
O 2i 0.976 0.676 0.028
F 2i 0.951 0.658 0.441
F 2i 0.595 0.873 0.603
F 2i 0.376 0.630 0.069
F 2i 0.553 0.868 0.921
F 2i 0.162 0.405 0.208
F 2i 0.250 0.851 0.803
F 2i 0.691 0.186 0.516
F 2i 0.327 0.180 0.717
F 2i 0.907 0.132 0.790
F 2i 0.051 0.115 0.375
F 2i 0.630 0.516 0.588
F 2i 0.314 0.504 0.813
Mn has 6 F at 1.99–2.34 Å; Sn has 8 F at 1.96–2.18 Å; O–O contacts of 1.20 Å.

VASP's OSZICAR for P4 at 15 GPa, and the stress from its OUTCAR, to which the script adds a correction for the finite basis (the Pulay stress):
       N       E                     dE             d eps       ncg     rms          rms(c)
DAV:   1     0.102161685738E+05    0.10216E+05   -0.10737E+05 38544   0.913E+03
DAV:   2     0.422463390451E+04   -0.59915E+04   -0.50994E+04 26180   0.226E+03
DAV:   3     0.876776471957E+03   -0.33479E+04   -0.31045E+04 30788   0.964E+02
DAV:   4    -0.148892339471E+03   -0.10257E+04   -0.93343E+03 38608   0.661E+02
DAV:   5    -0.393527941133E+03   -0.24464E+03   -0.22447E+03 39280   0.471E+02
DAV:   6    -0.462657521752E+03   -0.69130E+02   -0.64241E+02 40732   0.274E+02    0.704E+01
DAV:   7    -0.333265303978E+03    0.12939E+03   -0.22374E+02 37352   0.200E+02    0.496E+01
DAV:   8    -0.333290642993E+03   -0.25339E-01   -0.80436E+01 40096   0.110E+02    0.398E+01
DAV:   9    -0.333879377983E+03   -0.58873E+00   -0.34282E+01 39928   0.560E+01    0.362E+01
DAV:  10    -0.336806837333E+03   -0.29275E+01   -0.60206E+00 40768   0.335E+01    0.264E+01
DAV:  11    -0.335915473452E+03    0.89136E+00   -0.99318E+00 38992   0.641E+01    0.156E+01
DAV:  12    -0.336934515747E+03   -0.10190E+01   -0.37725E+00 38328   0.232E+01    0.100E+01
DAV:  13    -0.336916190054E+03    0.18326E-01   -0.66302E-01 40336   0.819E+00    0.931E+00
DAV:  14    -0.337138502821E+03   -0.22231E+00   -0.82568E-02 40128   0.405E+00    0.598E+00
DAV:  15    -0.337238158731E+03   -0.99656E-01   -0.15022E-01 38444   0.820E+00    0.186E+00
DAV:  16    -0.337231066980E+03    0.70918E-02   -0.75610E-02 40592   0.486E+00    0.804E-01
DAV:  17    -0.337230596877E+03    0.47010E-03   -0.15633E-02 40012   0.153E+00    0.612E-01
DAV:  18    -0.337228984630E+03    0.16122E-02   -0.64114E-03 40688   0.128E+00    0.198E-01
DAV:  19    -0.337228294528E+03    0.69010E-03   -0.25626E-03 40588   0.591E-01    0.126E-01
DAV:  20    -0.337228014888E+03    0.27964E-03   -0.56061E-04 40168   0.265E-01    0.765E-02
DAV:  21    -0.337227643737E+03    0.37115E-03   -0.49076E-04 28188   0.398E-01    0.733E-02
DAV:  22    -0.337227642806E+03    0.93084E-06   -0.65148E-04 35816   0.154E-01    0.405E-02
DAV:  23    -0.337227631628E+03    0.11178E-04   -0.66494E-05 24396   0.772E-02    0.171E-02
DAV:  24    -0.337227626749E+03    0.48786E-05   -0.95983E-06 15328   0.541E-02
   1 F= -.33722763E+03 E0= -.33722763E+03  d E =-.937423E-36  mag=    24.0003
  in kB     140.72488   140.22126   141.19386     0.09288     0.39201     0.09121
  external pressure =      140.71 kB  Pullay stress =        0.00 kB

S2 at 15 GPa, as DFT relaxed it:
C2; a 4.438, b 8.962, c 9.541, α 90.0, β 93.1, γ 90.0
Mn 2b 0.500 0.470 0.500
Mn 2a 0.000 0.378 0.000
Sn 4c 0.472 0.173 0.761
O 4c 0.098 0.379 0.548
F 4c 0.640 0.347 0.666
F 4c 0.731 0.021 0.132
F 4c 0.816 0.324 0.185
F 4c 0.283 0.127 0.576
F 4c 0.174 0.074 0.304
F 4c 0.727 0.207 0.931
Mn has 6 or 8 O/F at 2.00–2.27 Å; Sn has 6 F at 1.93–1.96 Å; O–O contacts of 1.23 Å.

VASP's OSZICAR for S2 at 15 GPa, and the stress from its OUTCAR, to which the script adds a correction for the finite basis (the Pulay stress):
       N       E                     dE             d eps       ncg     rms          rms(c)
DAV:   1     0.367210936967E+04    0.36721E+04   -0.71364E+04 33648   0.887E+03
DAV:   2     0.991978830103E+03   -0.26801E+04   -0.24437E+04 33632   0.221E+03
DAV:   3     0.166673424127E+02   -0.97531E+03   -0.91215E+03 34260   0.863E+02
DAV:   4    -0.201345480240E+03   -0.21801E+03   -0.20779E+03 33920   0.436E+02
DAV:   5    -0.239008541663E+03   -0.37663E+02   -0.36554E+02 35064   0.236E+02
DAV:   6    -0.243846452615E+03   -0.48379E+01   -0.47393E+01 35160   0.890E+01    0.576E+01
DAV:   7    -0.173827177023E+03    0.70019E+02   -0.18543E+02 34120   0.132E+02    0.473E+01
DAV:   8    -0.175059752439E+03   -0.12326E+01   -0.14283E+02 31920   0.140E+02    0.507E+01
DAV:   9    -0.164831229859E+03    0.10229E+02   -0.50085E+01 33120   0.704E+01    0.295E+01
DAV:  10    -0.165280077738E+03   -0.44885E+00   -0.36800E+00 33784   0.351E+01    0.281E+01
DAV:  11    -0.166466083551E+03   -0.11860E+01   -0.76793E-01 35096   0.119E+01    0.253E+01
DAV:  12    -0.168260282582E+03   -0.17942E+01   -0.64563E+00 33680   0.663E+01    0.119E+01
DAV:  13    -0.168843141854E+03   -0.58286E+00   -0.14627E+00 34816   0.249E+01    0.826E+00
DAV:  14    -0.168928452085E+03   -0.85310E-01   -0.48363E-01 33272   0.163E+01    0.429E+00
DAV:  15    -0.168895667667E+03    0.32784E-01   -0.31890E-01 34288   0.162E+01    0.246E+00
DAV:  16    -0.168899289386E+03   -0.36217E-02   -0.91387E-02 34848   0.459E+00    0.113E+00
DAV:  17    -0.168907367457E+03   -0.80781E-02   -0.21118E-02 32256   0.241E+00    0.735E-01
DAV:  18    -0.168910675626E+03   -0.33082E-02   -0.72945E-03 34448   0.167E+00    0.256E-01
DAV:  19    -0.168911250156E+03   -0.57453E-03   -0.17303E-03 32496   0.668E-01    0.136E-01
DAV:  20    -0.168911313490E+03   -0.63335E-04   -0.49310E-04 34832   0.292E-01    0.643E-02
DAV:  21    -0.168911306190E+03    0.73000E-05   -0.73057E-05 26696   0.235E-01    0.310E-02
DAV:  22    -0.168911305349E+03    0.84173E-06   -0.31949E-05 21848   0.836E-02
   1 F= -.16891131E+03 E0= -.16891131E+03  d E =-.160213E-18  mag=     7.9996
  in kB     142.96979   142.77476   142.87065     0.00000    -0.00000     0.12135
  external pressure =      142.87 kB  Pullay stress =        0.00 kB

MnSnF6 at 15 GPa, as DFT relaxed it:
Pmn21; a 6.444, b 5.452, c 4.429, α 90.0, β 90.0, γ 90.0
Mn 2a 0.000 0.380 0.044
Sn 2a 0.500 0.119 0.962
F 2a 0.000 0.217 0.616
F 2a 0.500 0.273 0.363
F 4b 0.315 0.401 0.851
F 4b 0.186 0.063 0.157
Mn has 8 F at 2.05–2.20 Å; Sn has 8 F at 1.95–2.22 Å.

VASP's OSZICAR for MnSnF6 at 15 GPa, and the stress from its OUTCAR, to which the script adds a correction for the finite basis (the Pulay stress):
       N       E                     dE             d eps       ncg     rms          rms(c)
DAV:   1     0.344205770972E+04    0.34421E+04   -0.65267E+04 18772   0.929E+03
DAV:   2     0.912681811766E+03   -0.25294E+04   -0.23010E+04 18684   0.221E+03
DAV:   3     0.110947301262E+02   -0.90159E+03   -0.84201E+03 19212   0.881E+02
DAV:   4    -0.182579105476E+03   -0.19367E+03   -0.18675E+03 19120   0.451E+02
DAV:   5    -0.215585611520E+03   -0.33007E+02   -0.32266E+02 19760   0.235E+02
DAV:   6    -0.219707252258E+03   -0.41216E+01   -0.40492E+01 19864   0.905E+01    0.453E+01
DAV:   7    -0.158741577174E+03    0.60966E+02   -0.68832E+01 19064   0.115E+02    0.322E+01
DAV:   8    -0.158806289268E+03   -0.64712E-01   -0.54527E+00 19832   0.520E+01    0.237E+01
DAV:   9    -0.157922728606E+03    0.88356E+00   -0.68977E+00 19200   0.856E+01    0.124E+01
DAV:  10    -0.158235929560E+03   -0.31320E+00   -0.28026E+00 19400   0.415E+01    0.666E+00
DAV:  11    -0.158300775222E+03   -0.64846E-01   -0.56379E-01 19120   0.733E+00    0.523E+00
DAV:  12    -0.158215604551E+03    0.85171E-01   -0.28916E-01 18392   0.185E+01    0.349E+00
DAV:  13    -0.158225782454E+03   -0.10178E-01   -0.11270E-01 19772   0.509E+00    0.105E+00
DAV:  14    -0.158224164007E+03    0.16184E-02   -0.23311E-02 18992   0.281E+00    0.146E+00
DAV:  15    -0.158223170092E+03    0.99392E-03   -0.28830E-03 19344   0.217E+00    0.565E-01
DAV:  16    -0.158222412472E+03    0.75762E-03   -0.27645E-03 17520   0.176E+00    0.334E-01
DAV:  17    -0.158222342118E+03    0.70354E-04   -0.75491E-04 19748   0.341E-01    0.173E-01
DAV:  18    -0.158222299416E+03    0.42702E-04   -0.24384E-05 11020   0.127E-01    0.126E-01
DAV:  19    -0.158222233986E+03    0.65430E-04   -0.57483E-05 15184   0.983E-02    0.474E-02
DAV:  20    -0.158222231774E+03    0.22115E-05   -0.41341E-06  8104   0.117E-01
   1 F= -.15822223E+03 E0= -.15822223E+03  d E =-.127603E-15  mag=     9.9999
  in kB     138.29858   138.27588   138.50256     0.00000     0.00000     0.00000
  external pressure =      138.36 kB  Pullay stress =        0.00 kB

O at 15 GPa, as DFT relaxed it:
C2/m; a 7.485, b 5.348, c 3.684, α 90.0, β 114.6, γ 90.0
O 8j 0.036 0.767 0.679
O 4i 0.835 0.500 0.674
O 4i 0.763 0.500 0.315
O–O contacts of 1.20 Å.

VASP's OSZICAR for O at 15 GPa, and the stress from its OUTCAR, to which the script adds a correction for the finite basis (the Pulay stress):
       N       E                     dE             d eps       ncg     rms          rms(c)
DAV:   1    -0.447790541449E+02   -0.44779E+02   -0.10794E+00 16830   0.186E+01    0.173E+00
DAV:   2    -0.448927095569E+02   -0.11366E+00   -0.11558E-01 22568   0.966E+00    0.379E+00
DAV:   3    -0.447524394654E+02    0.14027E+00   -0.37773E-02 23856   0.623E+00    0.388E-01
DAV:   4    -0.447569765164E+02   -0.45371E-02   -0.21744E-02 22292   0.138E+00    0.370E-01
DAV:   5    -0.447559850442E+02    0.99147E-03   -0.73555E-04 21872   0.737E-01    0.635E-02
DAV:   6    -0.447560083800E+02   -0.23336E-04   -0.27688E-04 22258   0.148E-01    0.252E-02
DAV:   7    -0.447560058693E+02    0.25107E-05   -0.46063E-06 14828   0.536E-02    0.573E-03
DAV:   8    -0.447560068971E+02   -0.10278E-05   -0.20958E-06 10416   0.140E-02
   1 F= -.44756007E+02 E0= -.44756004E+02  d E =-.554953E-05
  in kB     143.62971   145.68984   144.54933    -0.00000    -0.00000     0.11469
  external pressure =      144.62 kB  Pullay stress =        0.00 kB
